# Optical properties: TaVCu18As3PO24, polymorph F1

The nominal charges in TaVCu18As3PO24 are Ta +5, V +5, Cu +1, As +5, P +5 and O -2.

Optical properties of TaVCu18As3PO24 in polymorph F1
Orderings: F1-7 (P1), 48 atoms, standing for 47% of the weight at 300 K; F1-1 (P1), 48 atoms, standing for 47% of the weight at 300 K
Each share includes any other orderings that were assigned to it
Method: independent electrons in r²SCAN+rVV10, shifted by 1.16 eV to HSE06's gap
Left out: excitons, local fields (not in the ±; a field response has them), transitions that need a phonon, spin–orbit coupling in the spectrum, bands over 23 eV up
Not converged: absorption just above the edge, and so its onset and a film's efficiency


VASP, diagonal of the static dielectric tensor before the shift in ordering F1-7 (P1) (principal values and birefringence use the whole tensor)
     E(ev)        X           Y           Z
    0.000000    6.726682    6.437248    6.678611

VASP, HSE06's levels at the band edges in ordering F1-7 (P1) (eV)
 k-point     5 :       0.0000    0.0000    0.5000
  band No.  band energies     occupation
    208       2.9248      2.00000
    209       3.0718      2.00000
    210       5.3543      0.00000
    211       5.5059      0.00000
 k-point     1 :       0.0000    0.0000    0.0000
  band No.  band energies     occupation
    208       2.9158      2.00000
    209       2.9706      2.00000
    210       5.1564      0.00000
    211       5.4952      0.00000

Direct transitions in r²SCAN+rVV10 in ordering F1-7 (P1), with oscillator strengths f along x, y, z
lowest: 1.010 eV at Γ, (Cu d 77% and O p 15%) → (Cu d 53%, O p 14% and O s 12%), f = 0.0256, 0.0062, 0.0024
lowest with f ≥ 0.05: 1.074 eV at Γ, (Cu d 76% and O p 16%) → (Cu d 53%, O p 14% and O s 12%), f = 0.0103, 0.0000, 0.0655

First and highest prominent peaks of the mean ε₂ below 12 eV in ordering F1-7 (P1)
4.50 eV: 4.76, Cu d → O p 19% and Cu d → Cu d 19%
8.16 eV: 3.58, Cu d → O p 12% and O p → Cu d 10%

Colour of daylight after 10 µm in ordering F1-7 (P1) (CIELAB)
after the shift: L* 65, a* 70, b* 112
with no shift: L* 0, a* 0, b* 0

Weighted means (± is the change between k-meshes, and at least the last digit)
Gap in r²SCAN+rVV10 (eV): 0.91; by ordering 0.93, 0.89
Gap in HSE06 (eV): 2.07 ± 0.01; by ordering 2.08, 2.05
Least direct gap after the shift (eV): 2.15 ± 0.01; by ordering 2.16, 2.14
Mean electronic permittivity after the shift: 5.33 ± 0.01; by ordering 5.33, 5.33
Most that the missing bands could add to it, by the sum rule: 1.19; by ordering 1.19, 1.20
Mean permittivity with no shift: 6.61; by ordering 6.61, 6.60
Mean index at 1064 nm: 2.369 ± 0.002; by ordering 2.370, 2.368
Birefringence at 1064 nm without local fields: 0.069 ± 0.006; by ordering 0.063, 0.074
Energy at which absorption first reaches 1 per µm (eV): 2.24 ± 0.02; by ordering 2.24, 2.24
Absorption 0.5 eV above the least direct gap (1/µm): 10.8 ± 0.2; by ordering 12.1, 9.4
Exciton's radius in the hydrogen model (Å): 2.7 (under the model's least radius, 8; binding: no value); by ordering 2.6, 2.8
Ideal solar efficiency of a 500 nm film (%): 16.6 ± 0.2; by ordering 16.6, 16.6
Solar limit of a perfect absorber with the same gap (%): 21.4 ± 0.1; by ordering 21.0, 21.8



Wall time and hardware
Rough PBE steps, only to start the orbitals (for the spectrum), in VASP at 600 eV, 48 atoms of F1-7 (P1), 8 k-points, 256 bands: 429 s on 16 CPU cores (AMD EPYC)
r²SCAN+rVV10, self-consistent (for the spectrum), in VASP at 600 eV, 48 atoms of F1-7 (P1), 8 k-points, 256 bands: 590 s on 16 CPU cores (AMD EPYC)
r²SCAN+rVV10, dielectric function at the held density (for the spectrum), in VASP at 600 eV, 48 atoms of F1-7 (P1), 8 k-points, 384 bands: 390 s on 16 CPU cores (AMD EPYC)
r²SCAN+rVV10, dielectric function at the held density (for the spectrum), in VASP at 600 eV, 48 atoms of F1-7 (P1), 19 k-points, 384 bands: 1019 s on 16 CPU cores (AMD EPYC)
r²SCAN+rVV10, dipoles at single k-points at the held density (for the spectrum), in VASP at 600 eV, 48 atoms of F1-7 (P1), 2 k-points, 272 bands: 185 s on 16 CPU cores (AMD EPYC)
Rough PBE steps, only to start the orbitals (for HSE06's gap), in VASP at 500 eV, 48 atoms of F1-7 (P1), 8 k-points, 254 bands: 303 s on 16 CPU cores (AMD EPYC)
r²SCAN, self-consistent (for HSE06's gap), in VASP at 500 eV, 48 atoms of F1-7 (P1), 8 k-points, 254 bands: 525 s on 16 CPU cores (AMD EPYC)
r²SCAN, continued with the band edges' points (for HSE06's gap), in VASP at 500 eV, 48 atoms of F1-7 (P1), 9 k-points, 254 bands: 356 s on 16 CPU cores (AMD EPYC)
HSE06, self-consistent from converged r²SCAN orbitals (for HSE06's gap), in VASP at 500 eV, 48 atoms of F1-7 (P1), 9 k-points, 240 bands: 16321 s on 16 CPU cores (AMD EPYC)
Rough PBE steps, only to start the orbitals (for the error bar of HSE06's gap), in VASP at 500 eV, 48 atoms of F1-7 (P1), 8 k-points, 253 bands: 286 s on 16 CPU cores (AMD EPYC)
r²SCAN, self-consistent (for the error bar of HSE06's gap), in VASP at 500 eV, 48 atoms of F1-7 (P1), 8 k-points, 253 bands: 543 s on 16 CPU cores (AMD EPYC)
r²SCAN, continued with the band edges' points (for the error bar of HSE06's gap), in VASP at 500 eV, 48 atoms of F1-7 (P1), 9 k-points, 254 bands: 375 s on 16 CPU cores (AMD EPYC)
HSE06, self-consistent from converged r²SCAN orbitals (for the error bar of HSE06's gap), in VASP at 500 eV, 48 atoms of F1-7 (P1), 9 k-points, 240 bands: 10432 s on 16 CPU cores (AMD EPYC)
Rough PBE steps, only to start the orbitals (for the spectrum), in VASP at 600 eV, 48 atoms of F1-1 (P1), 8 k-points, 256 bands: 327 s on 16 CPU cores (AMD EPYC)
r²SCAN+rVV10, self-consistent (for the spectrum), in VASP at 600 eV, 48 atoms of F1-1 (P1), 8 k-points, 256 bands: 628 s on 16 CPU cores (AMD EPYC)
r²SCAN+rVV10, dielectric function at the held density (for the spectrum), in VASP at 600 eV, 48 atoms of F1-1 (P1), 8 k-points, 384 bands: 346 s on 16 CPU cores (AMD EPYC)
r²SCAN+rVV10, dielectric function at the held density (for the spectrum), in VASP at 600 eV, 48 atoms of F1-1 (P1), 19 k-points, 384 bands: 678 s on 16 CPU cores (AMD EPYC)
r²SCAN+rVV10, dipoles at single k-points at the held density (for the spectrum), in VASP at 600 eV, 48 atoms of F1-1 (P1), 2 k-points, 272 bands: 95 s on 16 CPU cores (AMD EPYC)
Rough PBE steps, only to start the orbitals (for HSE06's gap), in VASP at 500 eV, 48 atoms of F1-1 (P1), 8 k-points, 254 bands: 196 s on 16 CPU cores (AMD EPYC)
r²SCAN, self-consistent (for HSE06's gap), in VASP at 500 eV, 48 atoms of F1-1 (P1), 8 k-points, 254 bands: 310 s on 16 CPU cores (AMD EPYC)
r²SCAN, continued with the band edges' points (for HSE06's gap), in VASP at 500 eV, 48 atoms of F1-1 (P1), 9 k-points, 254 bands: 237 s on 16 CPU cores (AMD EPYC)
HSE06, self-consistent from converged r²SCAN orbitals (for HSE06's gap), in VASP at 500 eV, 48 atoms of F1-1 (P1), 9 k-points, 240 bands: 10815 s on 16 CPU cores (AMD EPYC)
Rough PBE steps, only to start the orbitals (for the error bar of HSE06's gap), in VASP at 500 eV, 48 atoms of F1-1 (P1), 8 k-points, 253 bands: 235 s on 16 CPU cores (AMD EPYC)
r²SCAN, self-consistent (for the error bar of HSE06's gap), in VASP at 500 eV, 48 atoms of F1-1 (P1), 8 k-points, 253 bands: 387 s on 16 CPU cores (AMD EPYC)
r²SCAN, continued with the band edges' points (for the error bar of HSE06's gap), in VASP at 500 eV, 48 atoms of F1-1 (P1), 9 k-points, 254 bands: 285 s on 16 CPU cores (AMD EPYC)
HSE06, self-consistent from converged r²SCAN orbitals (for the error bar of HSE06's gap), in VASP at 500 eV, 48 atoms of F1-1 (P1), 9 k-points, 240 bands: 11295 s on 16 CPU cores (AMD EPYC)

Further known sources of error: the limited number of empty bands.
